# Phonons of Y in DFT: Y12ZnSn4

Calculated with VASP (r²SCAN+rVV10) and phonopy.

## The displacements

| Run | Atom | Displacement (Å) | Energy above the undisplaced cell (meV) | Restoring force over displacement (eV/Å²) | Electronic steps |
| --- | --- | --- | --- | --- | --- |
| 1 | Y 1 | −0.0131 0.0113 0.0101 | 0.91 | 3.954 | 12 |
| 2 | Y 1 | 0.0131 −0.0113 −0.0101 | 0.70 | 3.974 | 12 |

## The run that the report quotes

```
DAV:   6    -0.641449898213E+03   -0.55333E-06   -0.57997E-03  7832   0.173E-01    0.222E-01
DAV:   7    -0.641449993437E+03   -0.95224E-04   -0.14409E-03  7744   0.897E-02    0.135E-01
DAV:   8    -0.641450031089E+03   -0.37652E-04   -0.31420E-04  7784   0.317E-02    0.743E-02
DAV:   9    -0.641450037919E+03   -0.68305E-05   -0.26130E-05  7968   0.111E-02    0.412E-02
DAV:  10    -0.641450042282E+03   -0.43624E-05   -0.73595E-06  6208   0.973E-03    0.214E-02
DAV:  11    -0.641450045286E+03   -0.30045E-05   -0.61630E-06  6232   0.925E-03    0.716E-03
DAV:  12    -0.641450045895E+03   -0.60844E-06   -0.39271E-06  4624   0.346E-03
   1 F= -.64145005E+03 E0= -.64132245E+03  d E =-.255185E+00
```

```
  FREE ENERGIE OF THE ION-ELECTRON SYSTEM (eV)
  ---------------------------------------------------
  free  energy   TOTEN  =      -641.45004589 eV

  energy  without entropy=     -641.19486100  energy(sigma->0) =     -641.32245345
 POSITION                                       TOTAL-FORCE (eV/Angst)
 -----------------------------------------------------------------------------------
      0.01306    -10.61613      1.40669        -0.052297      0.037417      0.039158
     -3.67362     -4.24193      7.08384         0.008285     -0.010346      0.001432
      0.00000     -4.24193      7.08384        -0.000693     -0.008535     -0.000697
      3.67362     -4.24193      7.08384         0.011030     -0.006619      0.001305
     -1.83681     -7.42338      1.41677         0.004964     -0.020284      0.000273
      1.83681     -7.42338      1.41677         0.002203     -0.008465      0.000381
     -1.83681     -1.06048      7.08384         0.000478     -0.007832     -0.000948
     -5.51043     -7.42338      1.41677         0.001805     -0.009189     -0.000962
     -3.67362     -4.24193      1.41677         0.000327     -0.007989     -0.001407
      0.00000     -4.24193      1.41677        -0.000947     -0.010360      0.000199
     -3.67362      2.12096      7.08384         0.000559     -0.007867     -0.001338
     -7.34724     -4.24193      1.41677        -0.002492     -0.005768      0.007309
     -5.51043     -1.06048      1.41677         0.000546     -0.007761     -0.001012
     -1.83681     -1.06048      1.41677        -0.001660     -0.012737      0.000352
     -5.51043     -7.42338     -4.25030         0.009206     -0.016523      0.000402
     -9.18404     -1.06048      1.41677         0.001768     -0.009311     -0.000889
     -5.51043     -5.30241     -1.41677         0.002837      0.006001     -0.000571
     -1.83681     -5.30241     -1.41677         0.000051      0.007340      0.001978
     -5.51043      1.06048      4.25030         0.001656      0.007994     -0.000612
     -1.83681      1.06048      4.25030         0.006882      0.009947     -0.010379
     -7.34724     -2.12096     -1.41677         0.000785     -0.000810     -0.013367
     -3.67362     -2.12096     -1.41677        -0.000947      0.007935     -0.000150
     -7.34724      4.24193      4.25030        -0.000602      0.010369      0.001469
    -11.02085     -2.12096     -1.41677        -0.002312      0.008318      0.001300
     -1.83681     -5.30241      4.25030         0.002184      0.006324     -0.001684
      1.83681     -5.30241      4.25030        -0.000392      0.006918      0.000931
      5.51043     -5.30241      4.25030        -0.000760      0.005562     -0.005839
     -5.51043     -5.30241      4.25030         0.010733      0.001307     -0.016138
     -3.67362     -2.12096      4.25030        -0.001979      0.008735      0.002177
      0.00000     -2.12096      4.25030        -0.000568      0.009218      0.000388
     -3.67362     -8.48386     -1.41677        -0.001298      0.009100      0.000676
     -7.34724     -2.12096      4.25030         0.000647      0.007912     -0.003738
 -----------------------------------------------------------------------------------
    total drift:                                0.000017     -0.000007     -0.000043
```

## Frequencies at the wave vectors that the supercell holds, in THz

(0.250, 0.375, 0.500): 1.81 1.81 3.82 3.82 4.02 4.02

(−0.250, −0.125, 0.000): 2.13 2.32 3.18 3.87 4.05 4.59

(0.250, −0.125, 0.500): 2.18 2.18 2.72 2.72 3.57 3.57

(0.000, 0.500, 0.000): 2.33 2.76 3.91 4.22 4.34 4.41

(0.500, 0.000, 0.500): 2.39 2.39 3.10 3.10 4.13 4.13

(0.000, 0.250, 0.500): 2.51 2.51 2.55 2.55 3.79 3.79

(0.500, 0.250, 0.000): 2.69 3.03 3.19 4.15 4.19 4.23

Further known sources of error: the form of the fit or interpolation; the mesh of k-points or wave vectors.
